# Phonons of S3 in DFT: Ta3Al5Te12N2

Calculated with VASP (r²SCAN+rVV10) and phonopy.

## The displacements

| Run | Atom | Displacement (Å) | Energy above the undisplaced cell (meV) | Restoring force over displacement (eV/Å²) | Electronic steps |
| --- | --- | --- | --- | --- | --- |
| 1 | N 1 | 0.0200 0.0000 −0.0000 | 1.57 | 15.932 | 13 |
| 2 | N 1 | −0.0017 0.0199 0.0000 | −0.09 | 8.152 | 13 |
| 3 | N 1 | −0.0012 −0.0026 0.0198 | 4.75 | 22.624 | 14 |
| 4 | N 2 | 0.0200 0.0000 −0.0000 | 0.59 | 3.106 | 14 |
| 5 | N 2 | −0.0017 0.0199 0.0000 | 5.31 | 29.072 | 15 |
| 6 | N 2 | −0.0012 −0.0026 0.0198 | 6.52 | 34.584 | 13 |
| 7 | N 3 | 0.0200 0.0000 −0.0000 | 5.09 | 15.723 | 13 |
| 8 | N 3 | −0.0017 0.0199 0.0000 | 0.32 | 8.885 | 14 |
| 9 | N 3 | −0.0012 −0.0026 0.0198 | 4.74 | 23.701 | 15 |
| 10 | N 4 | 0.0200 0.0000 −0.0000 | 0.69 | 3.275 | 13 |
| 11 | N 4 | −0.0017 0.0199 0.0000 | 5.36 | 27.596 | 15 |
| 12 | N 4 | −0.0012 −0.0026 0.0198 | 6.53 | 34.363 | 15 |
| 13 | Al 5 | 0.0200 0.0000 −0.0000 | 1.50 | 8.766 | 13 |
| 14 | Al 5 | −0.0017 0.0199 0.0000 | 2.26 | 10.617 | 13 |
| 15 | Al 5 | −0.0012 −0.0026 0.0198 | 1.65 | 8.751 | 13 |
| 16 | Al 6 | 0.0200 0.0000 −0.0000 | 1.96 | 9.937 | 13 |
| 17 | Al 6 | −0.0017 0.0199 0.0000 | 1.86 | 10.486 | 13 |
| 18 | Al 6 | −0.0012 −0.0026 0.0198 | 1.63 | 7.797 | 14 |
| 19 | Al 7 | 0.0200 0.0000 −0.0000 | 1.93 | 8.252 | 13 |
| 20 | Al 7 | −0.0017 0.0199 0.0000 | 3.00 | 13.593 | 13 |
| 21 | Al 7 | −0.0012 −0.0026 0.0198 | 2.69 | 13.141 | 13 |
| 22 | Al 8 | 0.0200 0.0000 −0.0000 | 1.35 | 7.467 | 14 |
| 23 | Al 8 | −0.0017 0.0199 0.0000 | 4.60 | 22.854 | 13 |
| 24 | Al 8 | −0.0012 −0.0026 0.0198 | 1.99 | 9.068 | 14 |
| 25 | Al 9 | 0.0200 0.0000 −0.0000 | 1.61 | 7.110 | 13 |
| 26 | Al 9 | −0.0017 0.0199 0.0000 | 2.26 | 11.896 | 13 |
| 27 | Al 9 | −0.0012 −0.0026 0.0198 | 4.35 | 21.265 | 14 |
| 28 | Al 10 | 0.0200 0.0000 −0.0000 | 2.14 | 8.906 | 13 |
| 29 | Al 10 | −0.0017 0.0199 0.0000 | 0.95 | 9.064 | 13 |
| 30 | Al 10 | −0.0012 −0.0026 0.0198 | 1.62 | 10.251 | 13 |
| 31 | Al 11 | 0.0200 0.0000 −0.0000 | 1.69 | 8.184 | 13 |
| 32 | Al 11 | −0.0017 0.0199 0.0000 | 1.37 | 9.178 | 13 |
| 33 | Al 11 | −0.0012 −0.0026 0.0198 | 1.45 | 7.044 | 14 |
| 34 | Al 12 | 0.0200 0.0000 −0.0000 | 1.64 | 8.865 | 13 |
| 35 | Al 12 | −0.0017 0.0199 0.0000 | 2.72 | 13.064 | 13 |
| 36 | Al 12 | −0.0012 −0.0026 0.0198 | 2.99 | 13.495 | 13 |
| 37 | Al 13 | 0.0200 0.0000 −0.0000 | 1.85 | 8.219 | 13 |
| 38 | Al 13 | −0.0017 0.0199 0.0000 | 4.68 | 23.087 | 13 |
| 39 | Al 13 | −0.0012 −0.0026 0.0198 | 2.01 | 9.643 | 14 |
| 40 | Al 14 | 0.0200 0.0000 −0.0000 | 1.20 | 6.871 | 13 |
| 41 | Al 14 | −0.0017 0.0199 0.0000 | 2.18 | 10.939 | 13 |
| 42 | Al 14 | −0.0012 −0.0026 0.0198 | 4.37 | 21.373 | 14 |
| 43 | Te 15 | 0.0200 0.0000 −0.0000 | 1.81 | 10.060 | 13 |
| 44 | Te 15 | −0.0017 0.0199 0.0000 | 0.26 | 5.191 | 13 |
| 45 | Te 15 | −0.0012 −0.0026 0.0198 | 0.60 | 3.212 | 13 |
| 46 | Te 16 | 0.0200 0.0000 −0.0000 | 2.41 | 10.503 | 13 |
| 47 | Te 16 | −0.0017 0.0199 0.0000 | 1.01 | 5.761 | 13 |
| 48 | Te 16 | −0.0012 −0.0026 0.0198 | 1.32 | 5.143 | 13 |
| 49 | Te 17 | 0.0200 0.0000 −0.0000 | −0.32 | 2.315 | 13 |
| 50 | Te 17 | −0.0017 0.0199 0.0000 | 1.38 | 5.650 | 13 |
| 51 | Te 17 | −0.0012 −0.0026 0.0198 | 0.96 | 5.471 | 14 |
| 52 | Te 18 | 0.0200 0.0000 −0.0000 | 1.94 | 9.520 | 13 |
| 53 | Te 18 | −0.0017 0.0199 0.0000 | 1.77 | 6.946 | 13 |
| 54 | Te 18 | −0.0012 −0.0026 0.0198 | 1.35 | 4.404 | 13 |
| 55 | Te 19 | 0.0200 0.0000 −0.0000 | 1.17 | 6.247 | 13 |
| 56 | Te 19 | −0.0017 0.0199 0.0000 | 1.26 | 8.538 | 13 |
| 57 | Te 19 | −0.0012 −0.0026 0.0198 | 1.73 | 9.343 | 14 |
| 58 | Te 20 | 0.0200 0.0000 −0.0000 | 0.23 | 6.306 | 13 |
| 59 | Te 20 | −0.0017 0.0199 0.0000 | −1.65 | 7.526 | 15 |
| 60 | Te 20 | −0.0012 −0.0026 0.0198 | 3.26 | 6.728 | 13 |
| 61 | Te 21 | 0.0200 0.0000 −0.0000 | 1.39 | 6.703 | 13 |
| 62 | Te 21 | −0.0017 0.0199 0.0000 | 1.77 | 9.465 | 13 |
| 63 | Te 21 | −0.0012 −0.0026 0.0198 | 1.06 | 6.276 | 13 |
| 64 | Te 22 | 0.0200 0.0000 −0.0000 | 0.90 | 6.713 | 14 |
| 65 | Te 22 | −0.0017 0.0199 0.0000 | 0.77 | 3.399 | 14 |
| 66 | Te 22 | −0.0012 −0.0026 0.0198 | 1.38 | 7.947 | 13 |
| 67 | Te 23 | 0.0200 0.0000 −0.0000 | 1.42 | 7.093 | 13 |
| 68 | Te 23 | −0.0017 0.0199 0.0000 | 2.14 | 9.128 | 14 |
| 69 | Te 23 | −0.0012 −0.0026 0.0198 | 1.77 | 5.853 | 13 |
| 70 | Te 24 | 0.0200 0.0000 −0.0000 | 1.29 | 6.744 | 13 |
| 71 | Te 24 | −0.0017 0.0199 0.0000 | 1.98 | 8.872 | 13 |
| 72 | Te 24 | −0.0012 −0.0026 0.0198 | 2.04 | 10.659 | 13 |
| 73 | Te 25 | 0.0200 0.0000 −0.0000 | 1.52 | 8.155 | 14 |
| 74 | Te 25 | −0.0017 0.0199 0.0000 | 1.93 | 8.870 | 13 |
| 75 | Te 25 | −0.0012 −0.0026 0.0198 | 0.32 | 1.192 | 13 |
| 76 | Te 26 | 0.0200 0.0000 −0.0000 | 1.61 | 7.624 | 13 |
| 77 | Te 26 | −0.0017 0.0199 0.0000 | 1.52 | 7.251 | 13 |
| 78 | Te 26 | −0.0012 −0.0026 0.0198 | 0.92 | 7.488 | 13 |
| 79 | Te 27 | 0.0200 0.0000 −0.0000 | 1.61 | 8.898 | 13 |
| 80 | Te 27 | −0.0017 0.0199 0.0000 | 1.74 | 7.794 | 13 |
| 81 | Te 27 | −0.0012 −0.0026 0.0198 | 0.49 | 3.686 | 13 |
| 82 | Te 28 | 0.0200 0.0000 −0.0000 | 1.63 | 10.619 | 13 |
| 83 | Te 28 | −0.0017 0.0199 0.0000 | 1.43 | 6.022 | 13 |
| 84 | Te 28 | −0.0012 −0.0026 0.0198 | 1.20 | 5.440 | 13 |
| 85 | Te 29 | 0.0200 0.0000 −0.0000 | 0.38 | 1.698 | 13 |
| 86 | Te 29 | −0.0017 0.0199 0.0000 | 2.22 | 10.334 | 13 |
| 87 | Te 29 | −0.0012 −0.0026 0.0198 | 0.03 | 4.127 | 13 |
| 88 | Te 30 | 0.0200 0.0000 −0.0000 | 2.29 | 10.223 | 13 |
| 89 | Te 30 | −0.0017 0.0199 0.0000 | 1.25 | 7.456 | 13 |
| 90 | Te 30 | −0.0012 −0.0026 0.0198 | 0.62 | 2.347 | 13 |
| 91 | Te 31 | 0.0200 0.0000 −0.0000 | 1.22 | 6.524 | 13 |
| 92 | Te 31 | −0.0017 0.0199 0.0000 | 2.48 | 10.868 | 13 |
| 93 | Te 31 | −0.0012 −0.0026 0.0198 | 1.91 | 9.375 | 14 |
| 94 | Te 32 | 0.0200 0.0000 −0.0000 | 1.40 | 7.078 | 13 |
| 95 | Te 32 | −0.0017 0.0199 0.0000 | 2.64 | 14.376 | 13 |
| 96 | Te 32 | −0.0012 −0.0026 0.0198 | 2.30 | 6.864 | 13 |
| 97 | Te 33 | 0.0200 0.0000 −0.0000 | 1.62 | 8.157 | 13 |
| 98 | Te 33 | −0.0017 0.0199 0.0000 | 1.98 | 6.578 | 14 |
| 99 | Te 33 | −0.0012 −0.0026 0.0198 | 1.25 | 5.854 | 13 |
| 100 | Te 34 | 0.0200 0.0000 −0.0000 | 2.04 | 7.636 | 14 |
| 101 | Te 34 | −0.0017 0.0199 0.0000 | 0.72 | 2.996 | 13 |
| 102 | Te 34 | −0.0012 −0.0026 0.0198 | 1.46 | 7.899 | 13 |
| 103 | Te 35 | 0.0200 0.0000 −0.0000 | 0.98 | 5.438 | 13 |
| 104 | Te 35 | −0.0017 0.0199 0.0000 | 2.59 | 11.203 | 14 |
| 105 | Te 35 | −0.0012 −0.0026 0.0198 | 1.81 | 6.372 | 13 |
| 106 | Te 36 | 0.0200 0.0000 −0.0000 | 1.25 | 5.463 | 14 |
| 107 | Te 36 | −0.0017 0.0199 0.0000 | 0.57 | 6.295 | 14 |
| 108 | Te 36 | −0.0012 −0.0026 0.0198 | 1.20 | 8.344 | 14 |
| 109 | Te 37 | 0.0200 0.0000 −0.0000 | 1.78 | 7.651 | 14 |
| 110 | Te 37 | −0.0017 0.0199 0.0000 | 1.44 | 7.974 | 13 |
| 111 | Te 37 | −0.0012 −0.0026 0.0198 | 0.15 | 1.206 | 13 |
| 112 | Te 38 | 0.0200 0.0000 −0.0000 | 1.69 | 8.826 | 13 |
| 113 | Te 38 | −0.0017 0.0199 0.0000 | 1.80 | 6.425 | 13 |
| 114 | Te 38 | −0.0012 −0.0026 0.0198 | 1.17 | 5.830 | 13 |
| 115 | Ta 39 | 0.0200 0.0000 −0.0000 | 2.27 | 11.293 | 14 |
| 116 | Ta 39 | −0.0017 0.0199 0.0000 | 4.26 | 12.600 | 13 |
| 117 | Ta 39 | −0.0012 −0.0026 0.0198 | 2.62 | 16.166 | 13 |
| 118 | Ta 40 | 0.0200 0.0000 −0.0000 | 3.32 | 13.523 | 13 |
| 119 | Ta 40 | −0.0017 0.0199 0.0000 | 3.82 | 15.376 | 14 |
| 120 | Ta 40 | −0.0012 −0.0026 0.0198 | 5.18 | 18.238 | 14 |
| 121 | Ta 41 | 0.0200 0.0000 −0.0000 | 4.93 | 13.436 | 13 |
| 122 | Ta 41 | −0.0017 0.0199 0.0000 | 4.69 | 14.110 | 14 |
| 123 | Ta 41 | −0.0012 −0.0026 0.0198 | 2.26 | 20.028 | 13 |
| 124 | Ta 42 | 0.0200 0.0000 −0.0000 | 3.65 | 16.651 | 13 |
| 125 | Ta 42 | −0.0017 0.0199 0.0000 | 2.93 | 17.009 | 13 |
| 126 | Ta 42 | −0.0012 −0.0026 0.0198 | 3.09 | 18.065 | 15 |
| 127 | Ta 43 | 0.0200 0.0000 −0.0000 | 2.74 | 14.283 | 13 |
| 128 | Ta 43 | −0.0017 0.0199 0.0000 | 3.47 | 15.456 | 13 |
| 129 | Ta 43 | −0.0012 −0.0026 0.0198 | 5.13 | 19.850 | 13 |
| 130 | Ta 44 | 0.0200 0.0000 −0.0000 | 0.95 | 13.617 | 14 |
| 131 | Ta 44 | −0.0017 0.0199 0.0000 | 5.53 | 14.542 | 13 |
| 132 | Ta 44 | −0.0012 −0.0026 0.0198 | 2.34 | 20.989 | 16 |
| 133 | N 1 | −0.0200 −0.0000 0.0000 | 4.81 | 15.929 | 13 |
| 134 | N 1 | 0.0017 −0.0199 −0.0000 | 3.35 | 8.150 | 13 |
| 135 | N 1 | 0.0012 0.0026 −0.0198 | 4.34 | 22.892 | 13 |
| 136 | N 2 | −0.0200 −0.0000 0.0000 | 0.66 | 3.131 | 13 |
| 137 | N 2 | 0.0017 −0.0199 −0.0000 | 5.95 | 27.289 | 13 |
| 138 | N 2 | 0.0012 0.0026 −0.0198 | 7.05 | 33.349 | 13 |
| 139 | N 3 | −0.0200 −0.0000 0.0000 | 1.17 | 15.605 | 14 |
| 140 | N 3 | 0.0017 −0.0199 −0.0000 | 3.22 | 8.790 | 13 |
| 141 | N 3 | 0.0012 0.0026 −0.0198 | 4.76 | 23.827 | 13 |
| 142 | N 4 | −0.0200 −0.0000 0.0000 | 0.62 | 3.272 | 13 |
| 143 | N 4 | 0.0017 −0.0199 −0.0000 | 5.31 | 25.809 | 13 |
| 144 | N 4 | 0.0012 0.0026 −0.0198 | 6.95 | 33.106 | 15 |
| 145 | Al 5 | −0.0200 −0.0000 0.0000 | 2.01 | 8.776 | 13 |
| 146 | Al 5 | 0.0017 −0.0199 −0.0000 | 1.99 | 10.660 | 13 |
| 147 | Al 5 | 0.0012 0.0026 −0.0198 | 1.76 | 8.321 | 14 |
| 148 | Al 6 | −0.0200 −0.0000 0.0000 | 2.02 | 9.950 | 13 |
| 149 | Al 6 | 0.0017 −0.0199 −0.0000 | 2.43 | 10.950 | 13 |
| 150 | Al 6 | 0.0012 0.0026 −0.0198 | 1.58 | 8.304 | 13 |
| 151 | Al 7 | −0.0200 −0.0000 0.0000 | 1.39 | 8.331 | 13 |
| 152 | Al 7 | 0.0017 −0.0199 −0.0000 | 2.42 | 13.488 | 13 |
| 153 | Al 7 | 0.0012 0.0026 −0.0198 | 2.44 | 12.487 | 13 |
| 154 | Al 8 | −0.0200 −0.0000 0.0000 | 1.61 | 7.366 | 13 |
| 155 | Al 8 | 0.0017 −0.0199 −0.0000 | 4.86 | 24.494 | 13 |
| 156 | Al 8 | 0.0012 0.0026 −0.0198 | 1.72 | 9.501 | 13 |
| 157 | Al 9 | −0.0200 −0.0000 0.0000 | 1.25 | 7.201 | 13 |
| 158 | Al 9 | 0.0017 −0.0199 −0.0000 | 2.63 | 12.520 | 13 |
| 159 | Al 9 | 0.0012 0.0026 −0.0198 | 4.49 | 23.049 | 13 |
| 160 | Al 10 | −0.0200 −0.0000 0.0000 | 1.42 | 8.892 | 14 |
| 161 | Al 10 | 0.0017 −0.0199 −0.0000 | 2.67 | 9.038 | 13 |
| 162 | Al 10 | 0.0012 0.0026 −0.0198 | 2.38 | 9.760 | 13 |
| 163 | Al 11 | −0.0200 −0.0000 0.0000 | 1.58 | 8.176 | 13 |
| 164 | Al 11 | 0.0017 −0.0199 −0.0000 | 2.36 | 9.496 | 14 |
| 165 | Al 11 | 0.0012 0.0026 −0.0198 | 1.46 | 7.507 | 13 |
| 166 | Al 12 | −0.0200 −0.0000 0.0000 | 1.89 | 8.792 | 13 |
| 167 | Al 12 | 0.0017 −0.0199 −0.0000 | 2.47 | 12.878 | 13 |
| 168 | Al 12 | 0.0012 0.0026 −0.0198 | 2.28 | 12.830 | 13 |
| 169 | Al 13 | −0.0200 −0.0000 0.0000 | 1.44 | 8.280 | 14 |
| 170 | Al 13 | 0.0017 −0.0199 −0.0000 | 4.88 | 24.780 | 13 |
| 171 | Al 13 | 0.0012 0.0026 −0.0198 | 1.93 | 10.102 | 13 |
| 172 | Al 14 | −0.0200 −0.0000 0.0000 | 1.53 | 6.789 | 13 |
| 173 | Al 14 | 0.0017 −0.0199 −0.0000 | 2.30 | 11.444 | 13 |
| 174 | Al 14 | 0.0012 0.0026 −0.0198 | 4.51 | 23.138 | 13 |
| 175 | Te 15 | −0.0200 −0.0000 0.0000 | 2.22 | 10.079 | 13 |
| 176 | Te 15 | 0.0017 −0.0199 −0.0000 | 1.80 | 5.117 | 13 |
| 177 | Te 15 | 0.0012 0.0026 −0.0198 | 0.71 | 3.361 | 14 |
| 178 | Te 16 | −0.0200 −0.0000 0.0000 | 1.80 | 10.572 | 13 |
| 179 | Te 16 | 0.0017 −0.0199 −0.0000 | 1.31 | 5.803 | 13 |
| 180 | Te 16 | 0.0012 0.0026 −0.0198 | 0.69 | 4.937 | 13 |
| 181 | Te 17 | −0.0200 −0.0000 0.0000 | 1.25 | 2.343 | 13 |
| 182 | Te 17 | 0.0017 −0.0199 −0.0000 | 0.81 | 5.322 | 13 |
| 183 | Te 17 | 0.0012 0.0026 −0.0198 | 1.26 | 5.636 | 13 |
| 184 | Te 18 | −0.0200 −0.0000 0.0000 | 1.86 | 9.501 | 13 |
| 185 | Te 18 | 0.0017 −0.0199 −0.0000 | 1.03 | 7.022 | 14 |
| 186 | Te 18 | 0.0012 0.0026 −0.0198 | 0.40 | 4.342 | 13 |
| 187 | Te 19 | −0.0200 −0.0000 0.0000 | 1.33 | 6.255 | 13 |
| 188 | Te 19 | 0.0017 −0.0199 −0.0000 | 2.22 | 8.867 | 13 |
| 189 | Te 19 | 0.0012 0.0026 −0.0198 | 2.08 | 9.701 | 13 |
| 190 | Te 20 | −0.0200 −0.0000 0.0000 | 2.28 | 6.247 | 13 |
| 191 | Te 20 | 0.0017 −0.0199 −0.0000 | 4.62 | 7.335 | 14 |
| 192 | Te 20 | 0.0012 0.0026 −0.0198 | −0.60 | 6.565 | 13 |
| 193 | Te 21 | −0.0200 −0.0000 0.0000 | 1.29 | 6.712 | 13 |
| 194 | Te 21 | 0.0017 −0.0199 −0.0000 | 1.92 | 9.018 | 13 |
| 195 | Te 21 | 0.0012 0.0026 −0.0198 | 1.46 | 6.354 | 13 |
| 196 | Te 22 | −0.0200 −0.0000 0.0000 | 1.90 | 7.313 | 14 |
| 197 | Te 22 | 0.0017 −0.0199 −0.0000 | 0.62 | 3.555 | 13 |
| 198 | Te 22 | 0.0012 0.0026 −0.0198 | 1.72 | 7.565 | 13 |
| 199 | Te 23 | −0.0200 −0.0000 0.0000 | 1.42 | 7.116 | 13 |
| 200 | Te 23 | 0.0017 −0.0199 −0.0000 | 1.51 | 9.143 | 13 |
| 201 | Te 23 | 0.0012 0.0026 −0.0198 | 0.54 | 5.701 | 14 |
| 202 | Te 24 | −0.0200 −0.0000 0.0000 | 1.41 | 6.762 | 13 |
| 203 | Te 24 | 0.0017 −0.0199 −0.0000 | 1.50 | 8.515 | 13 |
| 204 | Te 24 | 0.0012 0.0026 −0.0198 | 2.32 | 11.174 | 14 |
| 205 | Te 25 | −0.0200 −0.0000 0.0000 | 1.63 | 7.586 | 14 |
| 206 | Te 25 | 0.0017 −0.0199 −0.0000 | 1.51 | 8.326 | 14 |
| 207 | Te 25 | 0.0012 0.0026 −0.0198 | 0.16 | 1.171 | 13 |
| 208 | Te 26 | −0.0200 −0.0000 0.0000 | 1.44 | 7.654 | 13 |
| 209 | Te 26 | 0.0017 −0.0199 −0.0000 | 1.42 | 7.447 | 13 |
| 210 | Te 26 | 0.0012 0.0026 −0.0198 | 1.99 | 7.040 | 13 |
| 211 | Te 27 | −0.0200 −0.0000 0.0000 | 1.95 | 8.899 | 13 |
| 212 | Te 27 | 0.0017 −0.0199 −0.0000 | 1.33 | 7.551 | 13 |
| 213 | Te 27 | 0.0012 0.0026 −0.0198 | 1.01 | 3.827 | 13 |
| 214 | Te 28 | −0.0200 −0.0000 0.0000 | 2.60 | 10.541 | 13 |
| 215 | Te 28 | 0.0017 −0.0199 −0.0000 | 0.98 | 6.037 | 13 |
| 216 | Te 28 | 0.0012 0.0026 −0.0198 | 0.93 | 5.221 | 13 |
| 217 | Te 29 | −0.0200 −0.0000 0.0000 | 0.30 | 1.674 | 13 |
| 218 | Te 29 | 0.0017 −0.0199 −0.0000 | 1.77 | 9.643 | 13 |
| 219 | Te 29 | 0.0012 0.0026 −0.0198 | 1.60 | 4.042 | 14 |
| 220 | Te 30 | −0.0200 −0.0000 0.0000 | 1.80 | 10.249 | 13 |
| 221 | Te 30 | 0.0017 −0.0199 −0.0000 | 1.77 | 7.674 | 13 |
| 222 | Te 30 | 0.0012 0.0026 −0.0198 | 0.33 | 2.412 | 13 |
| 223 | Te 31 | −0.0200 −0.0000 0.0000 | 1.39 | 6.526 | 13 |
| 224 | Te 31 | 0.0017 −0.0199 −0.0000 | 1.98 | 11.394 | 13 |
| 225 | Te 31 | 0.0012 0.0026 −0.0198 | 1.94 | 9.863 | 13 |
| 226 | Te 32 | −0.0200 −0.0000 0.0000 | 1.44 | 7.100 | 13 |
| 227 | Te 32 | 0.0017 −0.0199 −0.0000 | 2.99 | 13.782 | 14 |
| 228 | Te 32 | 0.0012 0.0026 −0.0198 | 0.40 | 6.619 | 13 |
| 229 | Te 33 | −0.0200 −0.0000 0.0000 | 1.63 | 8.139 | 13 |
| 230 | Te 33 | 0.0017 −0.0199 −0.0000 | 0.57 | 6.202 | 13 |
| 231 | Te 33 | 0.0012 0.0026 −0.0198 | 1.09 | 5.884 | 14 |
| 232 | Te 34 | −0.0200 −0.0000 0.0000 | 0.89 | 7.031 | 14 |
| 233 | Te 34 | 0.0017 −0.0199 −0.0000 | 0.50 | 3.106 | 13 |
| 234 | Te 34 | 0.0012 0.0026 −0.0198 | 1.62 | 7.477 | 13 |
| 235 | Te 35 | −0.0200 −0.0000 0.0000 | 1.19 | 5.422 | 13 |
| 236 | Te 35 | 0.0017 −0.0199 −0.0000 | 1.94 | 11.458 | 13 |
| 237 | Te 35 | 0.0012 0.0026 −0.0198 | 0.74 | 6.353 | 13 |
| 238 | Te 36 | −0.0200 −0.0000 0.0000 | 0.94 | 5.481 | 13 |
| 239 | Te 36 | 0.0017 −0.0199 −0.0000 | 1.95 | 6.284 | 13 |
| 240 | Te 36 | 0.0012 0.0026 −0.0198 | 2.21 | 8.719 | 13 |
| 241 | Te 37 | −0.0200 −0.0000 0.0000 | 1.39 | 8.216 | 14 |
| 242 | Te 37 | 0.0017 −0.0199 −0.0000 | 1.67 | 7.546 | 13 |
| 243 | Te 37 | 0.0012 0.0026 −0.0198 | 0.33 | 1.178 | 13 |
| 244 | Te 38 | −0.0200 −0.0000 0.0000 | 1.84 | 8.805 | 13 |
| 245 | Te 38 | 0.0017 −0.0199 −0.0000 | 0.79 | 6.520 | 13 |
| 246 | Te 38 | 0.0012 0.0026 −0.0198 | 1.08 | 5.445 | 14 |
| 247 | Ta 39 | −0.0200 −0.0000 0.0000 | 2.25 | 11.343 | 13 |
| 248 | Ta 39 | 0.0017 −0.0199 −0.0000 | 0.87 | 13.044 | 13 |
| 249 | Ta 39 | 0.0012 0.0026 −0.0198 | 3.82 | 16.012 | 13 |
| 250 | Ta 40 | −0.0200 −0.0000 0.0000 | 2.08 | 13.460 | 13 |
| 251 | Ta 40 | 0.0017 −0.0199 −0.0000 | 2.34 | 15.444 | 13 |
| 252 | Ta 40 | 0.0012 0.0026 −0.0198 | 2.35 | 19.399 | 13 |
| 253 | Ta 41 | −0.0200 −0.0000 0.0000 | 0.47 | 13.507 | 15 |
| 254 | Ta 41 | 0.0017 −0.0199 −0.0000 | 1.00 | 14.335 | 13 |
| 255 | Ta 41 | 0.0012 0.0026 −0.0198 | 5.41 | 18.404 | 15 |
| 256 | Ta 42 | −0.0200 −0.0000 0.0000 | 3.08 | 16.991 | 13 |
| 257 | Ta 42 | 0.0017 −0.0199 −0.0000 | 3.85 | 16.885 | 15 |
| 258 | Ta 42 | 0.0012 0.0026 −0.0198 | 4.12 | 17.997 | 15 |
| 259 | Ta 43 | −0.0200 −0.0000 0.0000 | 2.99 | 14.339 | 13 |
| 260 | Ta 43 | 0.0017 −0.0199 −0.0000 | 2.69 | 15.348 | 13 |
| 261 | Ta 43 | 0.0012 0.0026 −0.0198 | 3.06 | 21.117 | 14 |
| 262 | Ta 44 | −0.0200 −0.0000 0.0000 | 4.49 | 13.561 | 14 |
| 263 | Ta 44 | 0.0017 −0.0199 −0.0000 | 0.34 | 14.770 | 15 |
| 264 | Ta 44 | 0.0012 0.0026 −0.0198 | 5.72 | 19.349 | 15 |

## The run that the report quotes

```
DAV:   7    -0.103586835289E+04   -0.12045E-03   -0.43211E-03  2304   0.276E-01    0.343E-01
DAV:   8    -0.103586854328E+04   -0.19039E-03   -0.16754E-03  1744   0.118E-01    0.167E-01
DAV:   9    -0.103586841213E+04    0.13116E-03   -0.58752E-04  2240   0.114E-01    0.109E-01
DAV:  10    -0.103586844103E+04   -0.28903E-04   -0.53942E-04  2032   0.510E-02    0.758E-02
DAV:  11    -0.103586842064E+04    0.20384E-04   -0.75304E-05  2248   0.346E-02    0.435E-02
DAV:  12    -0.103586843125E+04   -0.10603E-04   -0.64726E-05  2056   0.189E-02    0.194E-02
DAV:  13    -0.103586843097E+04    0.27829E-06   -0.56097E-06  1568   0.110E-02
   1 F= -.10358684E+04 E0= -.10358684E+04  d E =-.137454E-03
```

```
  FREE ENERGIE OF THE ION-ELECTRON SYSTEM (eV)
  ---------------------------------------------------
  free  energy   TOTEN  =     -1035.86843097 eV

  energy  without entropy=    -1035.86829352  energy(sigma->0) =    -1035.86836224
 POSITION                                       TOTAL-FORCE (eV/Angst)
 -----------------------------------------------------------------------------------
     -0.80684      3.19635     12.11666         0.080405      0.093306      0.006837
      2.07867      9.59790      3.40174         0.010289      0.186044     -0.655200
      2.63742      3.39899     12.06230        -0.097342      0.064275      0.003827
      5.81691      9.49238      3.35644        -0.002230      0.003877      0.004378
      4.72150      6.87109     11.30399         0.013080     -0.005731      0.004062
      4.92028      1.71506      6.12213         0.000274      0.004676      0.001539
      2.08477      8.60699      1.88509        -0.015647      0.104262      0.209693
      6.75642      0.55003      2.86821         0.007247      0.002745     -0.002446
      2.11240      8.92013      5.03804        -0.002516     -0.119971      0.324315
      0.89246      6.90501     11.19942        -0.018475      0.041435      0.024336
      0.95402      1.52069      5.96430        -0.002130      0.014462      0.004322
      5.77441      8.52931      1.82755         0.006632     -0.003499     -0.011375
      3.06682      0.64567      2.87723        -0.017790     -0.137259      0.068779
      5.76664      8.84134      5.02739         0.009084      0.007706      0.007553
      0.02307      7.12215      1.22081         0.012765      0.044130      0.011300
      6.96481      3.01166      7.01235        -0.014889      0.008862     -0.015539
      0.28701     -0.53247     13.09054         0.038179     -0.011549      0.009758
     -1.17096      8.45426     10.75054        -0.000422     -0.017622     -0.027035
      4.83699      5.59284     13.58297         0.003978      0.024035      0.012431
      4.93389      1.32228      9.88532         0.050535      0.158596     -0.072464
      4.86798     -0.81204      6.71360         0.005364      0.006139      0.022799
      6.34664      0.12437      0.23295         0.028810     -0.002611      0.008074
      4.92801      4.76694      9.73100         0.000009     -0.015657     -0.033414
      0.91163      1.94418     15.19111         0.003401     -0.011112      0.005319
      2.48224      6.36581      5.23844         0.009338     -0.020153     -0.000682
      4.94146      2.35140      3.54730        -0.003645     -0.000196      0.021943
      3.86758      6.83023      1.29122         0.006861     -0.006071      0.015190
      2.85646      2.97664      7.00019         0.025088     -0.007402     -0.004951
      4.41208      0.47051     12.96701        -0.001957     -0.011782      0.035469
      2.82934      8.49520     10.74719        -0.012074      0.013938     -0.006930
      0.85876      6.05957     13.64732         0.002931     -0.013926     -0.001517
      1.07479      0.86527      9.76727         0.000797      0.008366     -0.046008
     -0.00526      9.57421      6.51969        -0.010162     -0.033568      0.004789
      3.54851      0.24432      0.26919        -0.039548     -0.022823      0.031873
      0.91352      5.11385      9.32180         0.004893     -0.016977     -0.029530
      4.81109      2.38532     15.01470        -0.006752      0.035899      0.031171
      5.25933      6.30480      5.38980        -0.014893      0.002740      0.003734
      0.93877      2.13925      3.33986         0.002737     -0.023076     -0.011545
      4.83851      3.04384     12.17989        -0.000080     -0.085325      0.020174
     -0.69166      3.81299     13.99831        -0.029405     -0.041918     -0.085203
     -0.67381      2.93667     10.13796        -0.109079     -0.099847      0.062796
      0.98314      2.05605     12.33918        -0.015099      0.023690      0.030396
      2.49142      3.86018     13.99140         0.004647     -0.020051     -0.060253
      2.61982      3.03699     10.10660         0.086791     -0.121057      0.077234
 -----------------------------------------------------------------------------------
    total drift:                               -0.000646     -0.000582     -0.000705
```

## Frequencies at the wave vectors that the supercell holds, in THz

Further known sources of error: the mesh of k-points or wave vectors.
